# The study of a defect in HSE06 for S1: Ga3CoCl6

Its self-consistent runs, the preliminary ones and those for corrections included. Energies and band edges depend on the cutoff and k-points, and different programs and functionals share no zero. A gap that is reported also takes in k-points off these meshes
| Program | Functional | Cutoff (eV) | Cell | Å³/atom | k-points | Energy (eV) | Band edges on its mesh (eV) | Pressure (GPa) | Largest force (eV/Å) |
| --- | --- | --- | --- | --- | --- | --- | --- | --- | --- |
| Our DFT code | r2scan+rvv10 | 500 | Co1Ga3Cl6 | 21.218 | 12 | −23005.64184 | 4.8809 6.9777 | −0.077 | 0.0415 |
| Our DFT code | r2scan+rvv10 | 500 | Co1Ga3Cl6 | 21.204 | 12 | −23005.64199 | 4.8862 6.9909 | 0.003 | 0.0071 |
| Our DFT code | r2scan+rvv10 | 500 | Co1Ga3Cl6 | 21.204 | 34 | −23005.64203 | 4.9080 6.9688 | 0.003 | 0.0071 |
| Our DFT code | r2scan (the frozen core as stored) | 500 | Co1Ga3Cl6 | 21.204 | 12 | −23013.85934 | 4.8939 7.0024 | 0.903 | 0.0291 |
| Our DFT code | r2scan (the frozen core as stored) | 500 | Co1Ga3Cl6 | 21.204 | 34 | −23013.85938 | 4.9153 6.9805 | 0.903 | 0.0291 |
| Our DFT code | r2scan (the frozen core as stored) | 500 | Co1Ga3Cl6 | 21.204 | 34 | −23013.85938 | 4.9153 6.9805 |  |  |
| Our DFT code | hse06 (the frozen core as stored) | 500 | Co1Ga3Cl6 | 21.204 | 12 | −22964.41512 | 4.1080 7.4999 |  |  |
| Our DFT code | r2scan (the frozen core as stored) | 500 | Co1Ga3Cl6 | 21.204 | 19 | −23013.85936 | 4.9092 7.0099 | 0.903 | 0.0291 |
| VASP | r2scan | 330 | Co1Ga3Cl6 | 21.204 | 19 | −94.07141 |  | 0.855 | 0.0266 |
| VASP | r2scan+rvv10 | 330 | Co1Ga3Cl6 | 21.204 | 19 | −91.44066 |  | −0.037 | 0.0194 |
| Our DFT code | r2scan | 500 | Co1Ga3Cl6 | 21.204 | 12 | −23013.86236 | 4.9004 7.0100 | 0.932 | 0.0261 |
| Our DFT code | r2scan | 500 | Co1Ga3Cl6 | 21.204 | 34 | −23013.86241 | 4.9219 6.9880 | 0.932 | 0.0261 |
| Our DFT code | r2scan | 500 | Co1Ga3Cl6 | 21.204 | 12 | −23013.86236 | 4.9004 7.0100 |  |  |
| Our DFT code | r2scan | 500 | Co1Ga3Cl6 | 21.204 | 19 | −23013.86238 | 4.9157 7.0174 |  |  |

Its other runs
| Program | Run | Functional | Cutoff or basis | Atoms | k-mesh | Charge | Energy (eV) | Levels round the gap (eV) |
| --- | --- | --- | --- | --- | --- | --- | --- | --- |
| VASP | supercell | pbesol | 300 eV | 50 | one point |  | −193.40820 | 2.043 2.057 3.710 3.761 |
| VASP | supercell | pbesol | 300 eV | 50 | one point |  | −188.30406 | 2.064 2.117 3.772 3.860 |
| VASP | supercell | pbesol | 300 eV | 50 | one point | +2 | −193.33282 | 2.197 2.207 3.403 3.630 |
| VASP | supercell | pbesol | 300 eV | 50 | one point | +2 | −193.23315 | 2.202 2.212 3.355 3.641 |
| VASP | supercell | pbesol | 300 eV | 50 | one point | +2 | −193.32027 | 2.196 2.208 3.409 3.633 |
| VASP | supercell | pbesol | 300 eV | 50 | one point | -2 | −180.64803 | 2.365 3.884 4.026 4.057 |
| VASP | supercell | pbesol | 300 eV | 50 | one point | -2 | −180.64633 | 2.366 3.879 4.022 4.058 |
| VASP | supercell | pbesol | 300 eV | 50 | one point | -2 | −180.64432 | 2.363 3.881 4.027 4.053 |
| VASP | supercell | pbesol | 300 eV | 50 | one point | -2 | −180.64951 | 2.365 3.883 4.027 4.056 |
| VASP | supercell | pbesol | 300 eV | 50 | one point | -2 | −180.64801 | 2.361 3.881 4.026 4.055 |
| VASP | supercell | pbesol | 300 eV | 50 | one point |  | −188.30540 | 2.063 2.112 3.774 3.855 |
| VASP | supercell | pbesol | 300 eV | 50 | one point | -1 | −184.57302 | 2.153 3.691 3.909 3.973; 2.292 2.321 3.953 4.026 |
| VASP | supercell | pbesol | 300 eV | 50 | one point | -1 | −184.57230 | 2.154 3.698 3.908 3.970; 2.291 2.321 3.952 4.024 |
| VASP | supercell | pbesol | 300 eV | 50 | one point | +1 | −190.45786 | 2.058 2.063 3.737 3.837; 2.078 2.090 2.227 3.774 |
| VASP | supercell | pbesol | 300 eV | 50 | one point | +1 | −190.03387 | 2.234 3.184 3.636 3.833; 2.341 2.386 3.634 3.819 |
| VASP | supercell | pbesol | 300 eV | 50 | one point | +1 | −190.44719 | 2.027 2.031 3.719 3.826; 2.064 2.080 2.187 3.765 |
| VASP | supercell | r2scan+rvv10 | 330 eV | 50 | one point |  | −457.25198 | 2.511 2.524 4.653 4.700 |
| VASP | supercell | r2scan+rvv10 | 330 eV | 50 | one point |  | −454.65997 | 2.612 2.663 4.758 4.835 |
| VASP | supercell | r2scan+rvv10 | 330 eV | 50 | one point | +2 | −461.18920 | 2.732 2.765 4.362 4.632 |
| VASP | supercell | r2scan+rvv10 | 330 eV | 50 | one point | +1 | −457.22176 | 2.754 3.655 4.599 4.674; 2.974 3.033 4.614 4.887 |
| VASP | supercell | pbesol | 300 eV | 50 | one point |  | −193.40770 | 2.041 2.053 3.708 3.760 |
| VASP | supercell | hse06 | 330 eV | 50 | one point | +2 | −222.18199 | 1.838 1.884 4.892 5.107 |
| VASP | supercell | hse06 | 330 eV | 50 | one point |  | −222.13536 | 1.654 1.676 5.198 5.242 |
| VASP | supercell | hse06 | 330 eV | 50 | one point | +1 | −218.35564 | 1.837 3.173 4.997 5.138; 2.041 2.092 5.120 5.403 |
| VASP | supercell | hse06 | 330 eV | 50 | one point |  | −215.41967 | 2.200 2.241 5.299 5.376 |
